# Thermal expansion and heat capacity: Sn5PbCO4, polymorph S105

The nominal charges in Sn5PbCO4 are Sn +2, Pb +2, C -4 and O -2.

Thermal expansion and heat capacity of polymorph S105, from harmonic phonons in the learned potential
| At 300 K | Value | Error bar | The bar covers |
| --- | --- | --- | --- |
| Volume expansion, first order (10⁻⁶/K) | 49.7 | ±9.3 | supercell, mesh and strain; the two theories |
| Volume expansion, quasi-harmonic over volume (10⁻⁶/K) | 58.6 | ±21.5 | the two theories; the fit's range |
| Grüneisen parameter, αBV/Cv | 0.57 | ±0.10 | supercell, mesh and strain; the two theories |
| Cp (J/(K mol of atoms)) | 20.79 | ±0.17 | supercell, mesh and strain; the expansion's bar |
| Vibrational entropy (J/(K mol of atoms)) | 35.73 | ±0.01 | supercell, mesh and strain |
| Static bulk modulus (GPa) | 18.3 | ±0.1 | supercell, mesh and strain |
| Bulk modulus, quasi-harmonic over volume (GPa) | 15.6 | ±2.4 | the fit's range |
| Cp (J/(g K)) | 0.261 | ±0.002 | supercell, mesh and strain; the expansion's bar |
| Debye temperature of the hot limit, from the mean square frequency (K) | 918 | not calculated | nothing |

Linear expansion of S105 at 300 K, to first order (10⁻⁶/K)
| Run | Along a | Along b | Along c | Least principal value | Middle | Greatest |
| --- | --- | --- | --- | --- | --- | --- |
| Main | 26.5 | 23.8 | 15.5 | −62.2 | 25.5 | 86.4 |
| Repeated with other settings | 22.0 | 22.9 | 18.6 | −37.9 | 34.9 | 55.3 |

Against temperature
| T (K) | Volume expansion, first order (10⁻⁶/K) | Volume expansion, quasi-harmonic over volume (10⁻⁶/K) | Cp, first order (J/(g K)) | Bulk modulus, quasi-harmonic over volume (GPa) |
| --- | --- | --- | --- | --- |
| 100 | 48.2 | 49.9 | 0.187 | 17.6 |
| 200 | 49.5 | 54.7 | 0.235 | 16.6 |
| 300 | 49.7 | 58.6 | 0.261 | 15.6 |
| 400 | 49.7 | none | 0.278 | none |

Sources of the error bar on the first-order volume expansion of S105, added in quadrature
| Source | Arithmetic | Change (10⁻⁶/K) |
| --- | --- | --- |
| supercell, mesh and strain | 52.35 − 49.72 | 2.63 |
| the two theories | 58.64 − 49.72 | 8.92 |

Limits and warnings
No bar covers anharmonicity beyond the quasi-harmonic level or the functional's error.
For these phonons DFT's structure of S105 was relaxed afresh in the learned potential, which changed it by −0.7% in volume and up to 0.31 Å in an atom's place. The phonons are those of the result, which can differ from the search's structure too.
With the force constants interpolated between the supercell's own wave vectors, S105 has imaginary modes down to 0.11i THz, which are left out of any sum that meets them. At q = (−1/8, 1/16, 1/8) in the conventional cell's reciprocal axes, interpolation gives 0.11i THz, and a supercell that holds that wave vector gives 0.14 THz. So that mode is an artefact of the interpolation.
In S105 53% of the rms force at 600 K isn't harmonic, so its values at that temperature and above are rough.
For Pb in S105 44% of the rms force isn't harmonic at 300 K, so that element's motion is rough from there.
No separate long-range electric term is added to the phonons, so the splitting of longitudinal from transverse optical modes is missing at Γ and rough near it.
Values above room temperature assume that the phase survives. The electrons' heat capacity is left out.

Wall time and hardware
The relaxation and the phonons at rest, under strain and at each volume, with their tests, in the learned potential, for S105 (44 atoms in the cell): 93 s on one H100 and 20 CPU cores, both shared with up to five other calculations.
